# A search for the first reaction for F1-1: RbMg2Tl4HgI10

Its self-consistent runs, the preliminary ones and those for corrections included. Energies and band edges depend on the cutoff and k-points, and different programs and functionals share no zero
| Program | Functional | Cutoff (eV) | Cell | Å³/atom | k-points | Energy (eV) | Pressure (GPa) | Largest force (eV/Å) |
| --- | --- | --- | --- | --- | --- | --- | --- | --- |
| VASP | r2scan+rvv10 (spin) | 500 | Hg2I2 | 38.047 | 8 | −147.15864 |  | 0.0830 |
| VASP | r2scan+rvv10 | 600 | Hg2I2 | 35.786 | 6 | −147.21020 | −0.031 | 0.0011 |
| VASP | r2scan+rvv10 | 600 | Hg2I2 | 35.786 | 20 | −147.23502 | −0.047 | 0.0336 |
| VASP | r2scan+rvv10 (spin) | 500 | Rb4Mg4I12 | 38.089 | 5 | −400.24594 |  | 0.0446 |
| VASP | r2scan+rvv10 | 600 | Rb4Mg4I12 | 37.175 | 4 | −400.28559 | 0.005 | 0.0042 |
| VASP | r2scan+rvv10 | 600 | Rb4Mg4I12 | 37.175 | 14 | −400.29564 | −0.006 | 0.0042 |
| VASP | r2scan+rvv10 (spin) | 500 | Tl8Mg2I12 | 38.401 | 4 | −739.97210 |  | 0.0700 |
| VASP | r2scan+rvv10 | 600 | Tl8Mg2I12 | 36.586 | 3 | −740.09850 | 0.022 | 0.0115 |
| VASP | r2scan+rvv10 | 600 | Tl8Mg2I12 | 36.586 | 9 | −740.14192 | −0.019 | 0.0382 |
| VASP | r2scan+rvv10 (spin) | 500 | Tl8Hg2I12 | 38.517 | 4 | −824.30363 |  | 0.1247 |
| VASP | r2scan+rvv10 | 600 | Tl8Hg2I12 | 37.020 | 3 | −824.35191 | 0.046 | 0.0300 |
| VASP | r2scan+rvv10 | 600 | Tl8Hg2I12 | 37.020 | 9 | −824.46709 | −0.034 | 0.0421 |
| VASP | r2scan+rvv10 (spin) | 500 | Rb8Mg2I12 | 44.850 | 4 | −461.84681 |  | 0.0264 |
| VASP | r2scan+rvv10 | 600 | Rb8Mg2I12 | 43.267 | 2 | −461.90608 | 0.022 | 0.0085 |
| VASP | r2scan+rvv10 | 600 | Rb8Mg2I12 | 43.267 | 6 | −461.91728 | 0.013 | 0.0071 |
| VASP | r2scan+rvv10 (spin) | 500 | Mg4Tl4I12 | 36.178 | 5 | −539.10993 |  | 0.0455 |
| VASP | r2scan+rvv10 | 600 | Mg4Tl4I12 | 35.036 | 4 | −539.16851 | 0.041 | 0.0116 |
| VASP | r2scan+rvv10 | 600 | Mg4Tl4I12 | 35.036 | 14 | −539.17511 | 0.021 | 0.0189 |
| VASP | r2scan+rvv10 (spin) | 500 | Mg1I2 | 36.276 | 12 | −56.35275 |  | 0.0445 |
| VASP | r2scan+rvv10 | 600 | Mg1I2 | 34.425 | 7 | −56.37013 | −0.008 | 0.0004 |
| VASP | r2scan+rvv10 | 600 | Mg1I2 | 34.425 | 31 | −56.37313 | −0.014 | 0.0041 |
| VASP | r2scan+rvv10 (spin) | 500 | Rb4I12 | 44.844 | 6 | −370.01121 |  | 0.0661 |
| VASP | r2scan+rvv10 | 600 | Rb4I12 | 43.202 | 5 | −370.06227 | −0.007 | 0.0114 |
| VASP | r2scan+rvv10 | 600 | Rb4I12 | 43.202 | 12 | −370.06806 | −0.017 | 0.0132 |
| VASP | r2scan+rvv10 (spin) | 500 | Mg1O1 | 9.263 | 16 | −15.89598 |  | 0.0000 |
| VASP | r2scan+rvv10 | 600 | Mg1O1 | 9.173 | 16 | −15.89379 | 0.041 | 0.0000 |
| VASP | r2scan+rvv10 | 600 | Mg1O1 | 9.173 | 47 | −15.89402 | 0.042 | 0.0000 |
| VASP | r2scan+rvv10 (spin) | 500 | Rb4Hg4I12 | 45.259 | 5 | −568.20983 |  | 0.0509 |
| VASP | r2scan+rvv10 | 600 | Rb4Hg4I12 | 42.913 | 3 | −568.33560 | 0.013 | 0.0082 |
| VASP | r2scan+rvv10 | 600 | Rb4Hg4I12 | 42.913 | 11 | −568.36388 | −0.002 | 0.0241 |
| VASP | r2scan+rvv10 (spin) | 500 | Rb8Hg2I12 | 43.030 | 4 | −546.18133 |  | 0.1006 |
| VASP | r2scan+rvv10 | 600 | Rb8Hg2I12 | 41.771 | 3 | −546.21779 | 0.033 | 0.0171 |
| VASP | r2scan+rvv10 | 600 | Rb8Hg2I12 | 41.771 | 9 | −546.26815 | 0.005 | 0.0394 |
| VASP | r2scan+rvv10 (spin) | 500 | Tl5Mg3I12 | 38.899 | 6 | −584.83776 |  | 0.0900 |
| VASP | r2scan+rvv10 | 600 | Tl5Mg3I12 | 36.919 | 6 | −584.98079 | −0.023 | 0.0074 |
| VASP | r2scan+rvv10 | 600 | Tl5Mg3I12 | 36.919 | 15 | −584.99201 | −0.043 | 0.0336 |
